# Charges and bonding: Mg5Zn4O2F14, polymorph S87

Calculated with VASP (r²SCAN+rVV10, r²SCAN and HSE06).

The nominal charges in Mg5Zn4O2F14 are Mg +2, Zn +2, O -2 and F -1.

Charges and bonding of Mg5Zn4O2F14 in polymorph S87
Structure: S87 (Cm), 50 atoms
Method: Bader basins of the density in r²SCAN with rVV10, by critic2

Bader charges (e) and basin volumes (Å³), as each element's mean (± is the change with lighter settings and to HSE06, and at least 0.01)
Mg: +1.72 ± 0.01, nominal charge +2, volume 4.6
Zn: +1.39 ± 0.02, nominal charge +2, volume 9.5, sites from +1.30 to +1.48
O: -1.24 ± 0.01, nominal charge -2, volume 12.2
F: -0.83 ± 0.01, nominal charge -1, volume 13.8, sites from -0.86 to -0.77
Nominal charges are assumed with the formula, for every polymorph alike, and need not be this structure's oxidation states

Hirshfeld charges (e), as each element's mean
Mg +0.32, Zn +0.41, O -0.34, F -0.18

Least density on the line between neighbours (e/Å³), as a mean, with their mean distance and the ELF there
Zn–O: 0.64 at 1.95 Å, ELF 0.22
Zn–F: 0.44 at 2.05 Å, ELF 0.10
Mg–F: 0.28 at 1.99 Å, ELF 0.50
Only the outer shell of Mg counts in this ELF, which raises it beside that element even where a bond is ionic. A high value there doesn't show covalent bonding.

Range of the smooth density's electrostatic energy at the nuclei, among each element's sites (eV; not core levels: no exchange, correlation or one-centre terms)
Mg 0.27, Zn 0.68, O 0.51, F 0.93

Wall time and hardware
Rough PBE steps, only to start the orbitals (for the charges), in VASP at 600 eV, 50 atoms of S87 (Cm), 8 k-points, 216 bands: 342 s on 16 CPU cores (Intel(R) Xeon(R) Processor)
r²SCAN+rVV10, self-consistent (for the charges), in VASP at 600 eV, 50 atoms of S87 (Cm), 8 k-points, 216 bands: 480 s on 16 CPU cores (Intel(R) Xeon(R) Processor)
r²SCAN+rVV10, ELF of converged orbitals (for the charges), in VASP at 600 eV, 50 atoms of S87 (Cm), 8 k-points, 216 bands: 12 s on 16 CPU cores (Intel(R) Xeon(R) Processor)
Rough PBE steps, only to start the orbitals (for the charges' error bars), in VASP at 500 eV, 50 atoms of S87 (Cm), 6 k-points, 213 bands: 191 s on 16 CPU cores (Intel(R) Xeon(R) Processor)
r²SCAN, self-consistent (for the charges' error bars), in VASP at 500 eV, 50 atoms of S87 (Cm), 6 k-points, 213 bands: 308 s on 16 CPU cores (Intel(R) Xeon(R) Processor)
HSE06, self-consistent from converged r²SCAN orbitals (for the charges' error bars), in VASP at 500 eV, 50 atoms of S87 (Cm), 6 k-points, 176 bands: 4921 s on 16 CPU cores (Intel(R) Xeon(R) Processor)
Bader basins in critic2, 50 atoms of S87 (Cm), grid 54×160×324: 10.9 s with 16 CPU threads (Intel(R) Xeon(R) Processor)
Hirshfeld charges in critic2, 50 atoms of S87 (Cm), grid 54×160×324: 22.1 s with 16 CPU threads (Intel(R) Xeon(R) Processor)
